# Excerpts of the DFT runs: Ba2Ge3Br16

Calculated with VASP (r²SCAN+rVV10).

The nominal charges in Ba2Ge3Br16 are Ba +2, Ge +4 and Br -1.

VASP, the last line of OSZICAR for every state that had DFT:
polymorph S1, state S1, 42 atoms: 1 F= -.65729664E+03 E0= -.65729664E+03  d E =-.705670E-27
    E0 / atoms = -657.29664 / 42 = -15.64992 eV
polymorph S2, state S2, 42 atoms: 1 F= -.65714060E+03 E0= -.65714060E+03  d E =-.253861E-23
    E0 / atoms = -657.14060 / 42 = -15.64620 eV
polymorph S7, state S7, 42 atoms: 1 F= -.65707905E+03 E0= -.65707905E+03  d E =-.462204E-27
    E0 / atoms = -657.07905 / 42 = -15.64474 eV
polymorph S3, state S3, 42 atoms: 1 F= -.65706889E+03 E0= -.65706889E+03  d E =-.536944E-19
    E0 / atoms = -657.06889 / 42 = -15.64450 eV
polymorph S4, state S4, 42 atoms: 1 F= -.65703440E+03 E0= -.65703440E+03  d E =-.351270E-19
    E0 / atoms = -657.03440 / 42 = -15.64368 eV
polymorph S5, state S5, 42 atoms: 1 F= -.65700242E+03 E0= -.65700242E+03  d E =-.247927E-25
    E0 / atoms = -657.00242 / 42 = -15.64291 eV
polymorph S6, state S6, 42 atoms: 1 F= -.65699937E+03 E0= -.65699937E+03  d E =-.157455E-16
    E0 / atoms = -656.99937 / 42 = -15.64284 eV
polymorph S8, state S8, 42 atoms: 1 F= -.65699149E+03 E0= -.65699149E+03  d E =-.133398E-16
    E0 / atoms = -656.99149 / 42 = -15.64265 eV
polymorph S32, state S32, 42 atoms: 1 F= -.65690034E+03 E0= -.65690034E+03  d E =-.137302E-26
    E0 / atoms = -656.90034 / 42 = -15.64048 eV
polymorph S56, state S56, 42 atoms: 1 F= -.65689031E+03 E0= -.65689031E+03  d E =-.197290E-25
    E0 / atoms = -656.89031 / 42 = -15.64025 eV
polymorph S81, state S81, 42 atoms: 1 F= -.65683671E+03 E0= -.65683671E+03  d E =-.286481E-24
    E0 / atoms = -656.83671 / 42 = -15.63897 eV
polymorph S251, state S251, 21 atoms: 1 F= -.32840711E+03 E0= -.32840711E+03  d E =-.828680E-26
    E0 / atoms = -328.40711 / 21 = -15.63843 eV
polymorph S81, state S87, 42 atoms: 1 F= -.65681333E+03 E0= -.65681333E+03  d E =-.100945E-10
    E0 / atoms = -656.81333 / 42 = -15.63841 eV
polymorph S167, state S167, 42 atoms: 1 F= -.65674815E+03 E0= -.65674815E+03  d E =-.175964E-21
    E0 / atoms = -656.74815 / 42 = -15.63686 eV
polymorph S188, state S188, 42 atoms: 1 F= -.65665700E+03 E0= -.65665700E+03  d E =-.652993E-16
    E0 / atoms = -656.65700 / 42 = -15.63469 eV
The same for the competing phases that are in no reaction up to 1200 K:
BaBr2 (P-62m), 9 atoms: 1 F= -.18346637E+03 E0= -.18346637E+03  d E =-.127168E-27
    E0 / atoms = -183.46637 / 9 = -20.38515 eV
Br2 (a lone molecule), 2 atoms: 1 F= -.25526571E+02 E0= -.25526571E+02  d E =-.517526E-19
    E0 / atoms = -25.52657 / 2 = -12.76329 eV
Br2Ge (a lone molecule), 3 atoms: 1 F= -.40149538E+02 E0= -.40149538E+02  d E =-.722911E-17
    E0 / atoms = -40.14954 / 3 = -13.38318 eV

VASP's OSZICAR for state S1:
       N       E                     dE             d eps       ncg     rms          rms(c)
DAV:   1    -0.657328625331E+03   -0.65733E+03   -0.74676E+00  2808   0.125E+01    0.174E+00
DAV:   2    -0.657316063911E+03    0.12561E-01   -0.95385E-01  3712   0.544E+00    0.160E+00
DAV:   3    -0.657312274293E+03    0.37896E-02   -0.12439E-01  3792   0.115E+00    0.113E+00
DAV:   4    -0.657301241332E+03    0.11033E-01   -0.19801E-02  3656   0.688E-01    0.683E-01
DAV:   5    -0.657297132864E+03    0.41085E-02   -0.14320E-02  3480   0.458E-01    0.183E-01
DAV:   6    -0.657297001888E+03    0.13098E-03   -0.80636E-03  3824   0.256E-01    0.834E-02
DAV:   7    -0.657296779872E+03    0.22202E-03   -0.37417E-04  3504   0.708E-02    0.579E-02
DAV:   8    -0.657296653415E+03    0.12646E-03   -0.15652E-04  2728   0.431E-02    0.237E-02
DAV:   9    -0.657296641131E+03    0.12284E-04   -0.11791E-04  2608   0.332E-02
   1 F= -.65729664E+03 E0= -.65729664E+03  d E =-.705670E-27

VASP's OUTCAR for state S1, positions and forces, with the atoms in the order Ge Ge Ge Ge Ge Ge Br Br Br Br Br Br Br Br Br Br Br Br Br Br Br Br Br Br Br Br Br Br Br Br Br Br Br Br Br Br Br Br Ba Ba Ba Ba:
 POSITION                                       TOTAL-FORCE (eV/Angst)
 -----------------------------------------------------------------------------------
      2.89345      7.03875     16.60385         0.001390      0.010630      0.003604
      1.30390      2.93198      5.06403        -0.011898     -0.020831     -0.007806
     11.08471      2.87571     21.70205        -0.009494     -0.015860      0.009892
      7.01225      2.86374     16.58088        -0.000637     -0.000457     -0.001482
      5.41474      7.05407      5.04960         0.008307      0.008645     -0.005707
      6.96526      7.03345     21.72505        -0.005695      0.001315      0.003998
      2.83634      3.74868     12.85345         0.001104      0.007235      0.002798
      8.24159      4.61989      9.78467         0.005399      0.004073     -0.001022
      4.12643      5.28381      9.80256         0.004185     -0.003415     -0.000878
      6.95222      6.15119     12.84127         0.000709     -0.009150      0.003722
      8.82190      2.96805     15.20344        -0.014341     -0.002910      0.014818
      5.11522      2.84029     15.26653         0.002030      0.001001     -0.003120
     11.04528      5.18965     17.91902        -0.004159     -0.004523     -0.004559
      2.92315      8.91667     17.90628        -0.005696      0.001162     -0.003982
      3.61011      7.11584      6.43643         0.013106     -0.004473     -0.014562
      7.31811      7.07689      6.35457        -0.004624     -0.000642      0.004096
      1.21594      4.82632      3.78368         0.010950     -0.001119      0.004093
      1.42913      1.05497      3.76039         0.008870     -0.002605      0.001309
      8.83107      7.05663     20.40846         0.009143     -0.001077     -0.006809
      5.11215      6.98695     20.39140        -0.009217      0.001421     -0.007029
      7.59377      7.24815      1.09079         0.004991     -0.007865      0.012237
      7.46168      2.72319      1.10706         0.004466      0.005412      0.005643
      9.59277      7.89995      8.77700        -0.001458      0.009543      0.001224
      5.46982      1.99960      8.78169         0.000271     -0.007527      0.000036
      8.29872      1.13064     11.82617        -0.003760     -0.004161     -0.000103
      4.18377      8.77115     11.84245        -0.004167      0.003572      0.000194
      4.70125      6.93087     15.22415        -0.009133      0.002451      0.013316
      9.23066      7.06427     15.25794        -0.002439      0.000368     -0.003171
      7.03787      9.28859     17.88488        -0.009096      0.000671     -0.004958
      6.93699      4.70913     17.92877        -0.003478      0.004989     -0.005973
      7.73133      2.78524      6.41541         0.016524      0.009884     -0.019140
      3.20047      2.99853      6.37677        -0.011935      0.002429      0.002909
      5.42227      0.62250      3.73242         0.006198      0.008351      0.003010
      5.43968      5.14822      3.78392         0.006237      0.006205      0.003560
      4.71501      2.93456     20.41253         0.007912     -0.001138     -0.006782
      9.22656      2.83158     20.37545        -0.007487      0.000810     -0.008101
      3.44992      3.11920      1.13700         0.003842     -0.007028      0.012116
      3.35753      6.89549      1.10878         0.005608      0.004566      0.008129
     10.08064      6.57503     11.82032         0.010804      0.003972     -0.000141
      2.34360      2.42724      9.81031        -0.007700      0.001812     -0.007094
      5.96477      3.32487     11.82667         0.006933     -0.003434      0.005364
      6.46179      7.47828      9.79781        -0.012562     -0.002302     -0.003652
 -----------------------------------------------------------------------------------
    total drift:                                0.018588      0.021680      0.027285
